# Phonons of RbCaH3 in DFT: Rb9Ca5Sn4H27

Calculated with VASP (r²SCAN+rVV10) and phonopy.

## The displacements

| Run | Atom | Displacement (Å) | Energy above the undisplaced cell (meV) | Restoring force over displacement (eV/Å²) | Electronic steps |
| --- | --- | --- | --- | --- | --- |
| 1 | H 1 | −0.0179 −0.0089 0.0000 | 0.48 | 1.822 | 5 |
| 2 | H 1 | 0.0000 0.0179 0.0089 | 1.00 | 4.425 | 30 |
| 3 | H 1 | −0.0089 0.0000 −0.0179 | 0.31 | 0.977 | 5 |
| 4 | Ca 28 | −0.0179 −0.0089 0.0000 | 1.43 | 6.564 | 17 |
| 5 | Rb 37 | −0.0179 −0.0089 0.0000 | 0.44 | 1.612 | 16 |
| 6 | H 1 | 0.0179 0.0089 0.0000 | 0.48 | 1.822 | 5 |
| 7 | H 1 | 0.0000 −0.0179 −0.0089 | 1.00 | 4.416 | 28 |
| 8 | H 1 | 0.0089 0.0000 0.0179 | 0.30 | 0.982 | 31 |
| 9 | Ca 28 | 0.0179 0.0089 0.0000 | 1.42 | 6.586 | 24 |
| 10 | Rb 37 | 0.0179 0.0089 0.0000 | 0.43 | 1.667 | 16 |

## The run that the report quotes

```
DAV:  18    -0.363629499253E+03   -0.17135E-03   -0.43310E-04   456   0.592E-02    0.342E+00
DAV:  19    -0.363629117458E+03    0.38180E-03   -0.95976E-04   424   0.816E-02    0.128E+00
DAV:  20    -0.363629146494E+03   -0.29036E-04   -0.36547E-04   448   0.400E-02    0.792E-01
DAV:  21    -0.363629153739E+03   -0.72443E-05   -0.10215E-04   380   0.235E-02    0.721E-01
DAV:  22    -0.363629149173E+03    0.45655E-05   -0.26580E-05   360   0.180E-02    0.581E-01
DAV:  23    -0.363629144016E+03    0.51573E-05   -0.30747E-05   380   0.164E-02    0.444E-01
DAV:  24    -0.363629144622E+03   -0.60585E-06   -0.44705E-06   248   0.952E-03
   1 F= -.36362914E+03 E0= -.36362914E+03  d E =-.157121E-11
```

```
  FREE ENERGIE OF THE ION-ELECTRON SYSTEM (eV)
  ---------------------------------------------------
  free  energy   TOTEN  =      -363.62914462 eV

  energy  without entropy=     -363.62914462  energy(sigma->0) =     -363.62914462
 POSITION                                       TOTAL-FORCE (eV/Angst)
 -----------------------------------------------------------------------------------
     -8.98270     -2.24567     -0.00000         0.007936      0.018030     -0.000063
     -4.49135     -2.24567      0.00000        -0.003872     -0.002595      0.000052
     -4.49135      6.73702     -4.49135         0.008122      0.017544     -0.000022
     -8.98270      2.24567     -0.00000         0.000400     -0.000196     -0.000517
     -4.49135      2.24567     -0.00000        -0.001639      0.001273      0.000385
     -8.98270     -2.24567     -4.49135        -0.000217     -0.000175      0.000260
     -4.49135      6.73702     -0.00000        -0.000241     -0.000077      0.000306
     -4.49135      2.24568     -4.49135         0.000391     -0.000274     -0.000487
     -8.98270      2.24567     -4.49135        -0.001633      0.001277      0.000383
     -4.49135      0.00000     -6.73702         0.008097      0.003964     -0.000345
     -8.98270      4.49135     -2.24567        -0.001905     -0.000257     -0.001096
     -4.49135      4.49135     -2.24567         0.000305     -0.000581      0.000627
      0.00000      4.49135      2.24567         0.000731     -0.001513     -0.001317
     -8.98270     -0.00000     -6.73702        -0.002096     -0.000094      0.001377
     -8.98270      4.49135      2.24567         0.008102      0.003994      0.000019
     -4.49135      4.49135      2.24567        -0.002108     -0.000062      0.001368
     -4.49135     -0.00000     -2.24568        -0.001873     -0.000285     -0.001172
     -8.98270     -0.00000     -2.24567         0.000324     -0.000596      0.000623
    -11.22837      4.49135     -4.49135         0.037154      0.003762      0.000129
     -6.73703      4.49135     -4.49135        -0.001549     -0.001215      0.000163
    -11.22837     -0.00000     -4.49135         0.000793     -0.000432     -0.000316
     -6.73702      0.00000      0.00000        -0.001517     -0.001256      0.000139
     -2.24567      0.00000      0.00000         0.034126      0.003921      0.000140
     -6.73702      4.49135      0.00000        -0.000313     -0.000001      0.000858
     -2.24568      4.49135     -0.00000         0.000769     -0.000358     -0.000346
     -2.24567      0.00000     -4.49135         0.000435      0.000250     -0.001178
     -6.73702     -0.00000     -4.49135        -0.000241     -0.000047      0.000867
     -8.96481     -4.48241      0.00000        -0.117809     -0.058912     -0.000198
     -8.98270      4.49135     -4.49135         0.006812      0.000703     -0.000405
     -4.49135      4.49135     -4.49135        -0.000651      0.002631      0.000885
     -8.98270     -0.00000     -0.00000        -0.000806      0.002985      0.000429
     -4.49135     -0.00000     -0.00000         0.006747      0.000952     -0.000280
     -8.98270      4.49135     -0.00000        -0.000066     -0.000195      0.000708
     -4.49135      4.49135     -0.00000         0.000102     -0.000596     -0.001237
     -4.49135      0.00000     -4.49135        -0.000147      0.000136      0.000984
     -8.98270      0.00000     -4.49135         0.000379     -0.000489     -0.001655
    -11.22838     -2.24568     -6.73703         0.003420      0.005513      0.006461
     -6.73702      6.73702     -2.24567         0.004302      0.005860     -0.005793
    -11.22837      2.24567     -2.24568        -0.001701     -0.003434      0.002296
     -6.73702      2.24568      2.24567        -0.000260     -0.003955     -0.001987
     -6.73702      2.24567     -6.73702         0.000678     -0.002656     -0.002162
     -6.73703     -2.24567     -2.24567         0.005108      0.005497     -0.007047
     -2.24567      6.73703      2.24568         0.004862      0.005601      0.006138
     -2.24567      2.24567     -2.24567        -0.000376     -0.003624      0.002199
     -6.73702      2.24567     -2.24567         0.000922     -0.000014     -0.000172
 -----------------------------------------------------------------------------------
    total drift:                               -0.000465      0.000319     -0.000981
```

## Frequencies at the wave vectors that the supercell holds, in THz

(0.111, −0.222, 0.444): 1.92 1.94 2.25 4.05 4.77 5.59 10.42 13.23 13.40 16.17 17.05 21.44 34.42 34.51 38.82

(0.333, 0.333, 0.333): 1.99 2.08 2.08 5.39 5.39 5.94 8.28 10.16 10.16 18.53 18.53 20.81 34.53 34.53 39.45

Further known sources of error: the mesh of k-points or wave vectors.
